# A search for the voltage window for F2-14: Mn5Co3F26

Its self-consistent runs, the preliminary ones and those for corrections included. Energies and band edges depend on the cutoff and k-points, and different programs and functionals share no zero
| Program | Functional | Cutoff (eV) | Cell | Å³/atom | k-points | Energy (eV) | Pressure (GPa) | Largest force (eV/Å) |
| --- | --- | --- | --- | --- | --- | --- | --- | --- |
| VASP | r2scan+rvv10 (spin) | 500 | Mn4F16 | 12.759 | 8 | −160.50794 |  | 0.4167 |
| VASP | r2scan+rvv10 (spin) | 600 | Mn4F16 | 11.637 | 6 | −160.60097 | −0.020 | 0.0167 |
| VASP | r2scan+rvv10 | 500 | Mn4F16 | 11.637 | 8 | −150.71320 |  | 0.6230 |
| VASP | r2scan+rvv10 (spin) | 500 | Mn4F16 | 11.637 | 8 | −160.61188 |  | 0.0432 |
| VASP | r2scan+rvv10 (spin) | 500 | Mn4F16 | 11.637 | 10 | −160.62402 |  | 0.0879 |
| VASP | r2scan+rvv10 (spin) | 500 | Mn4F16 | 11.637 | 8 | −160.61039 |  | 0.0365 |
| VASP | r2scan+rvv10 (spin) | 500 | Mn8F32 | 11.637 | 7 | −321.16891 |  | 0.0856 |
| VASP | r2scan+rvv10 (spin) | 500 | Mn4F16 | 11.637 | 11 | −160.61370 |  | 0.0407 |
| VASP | r2scan+rvv10 (spin) | 600 | Mn4F16 | 11.637 | 27 | −160.61209 | −0.062 | 0.0689 |
| VASP | r2scan+rvv10 (spin) | 500 | Co1F6Mn1 | 11.317 | 14 | −67.31991 |  | 0.3071 |
| VASP | r2scan+rvv10 (spin) | 600 | Co1F6Mn1 | 11.270 | 14 | −66.93527 | 0.104 | 0.0128 |
| VASP | r2scan+rvv10 (spin) | 600 | Co1F6Mn1 | 11.283 | 18 | −66.93738 | 0.001 | 0.0049 |
| VASP | r2scan+rvv10 | 500 | Co1F6Mn1 | 11.283 | 30 | −63.59828 |  | 1.2166 |
| VASP | r2scan+rvv10 (spin) | 500 | Co1F6Mn1 | 11.283 | 30 | −66.89870 |  | 0.0152 |
| VASP | r2scan+rvv10 (spin) | 500 | Co1F6Mn1 | 11.283 | 30 | −66.45992 |  | 0.8894 |
| VASP | r2scan+rvv10 (spin) | 500 | Co1F6Mn1 | 11.283 | 30 | −67.39042 |  | 0.1288 |
| VASP | r2scan+rvv10 (spin) | 500 | Co2F12Mn2 | 11.283 | 52 | −134.71378 |  | 0.1288 |
| VASP | r2scan+rvv10 (spin) | 500 | Co1F6Mn1 | 11.283 | 36 | −66.90143 |  | 0.0157 |
| VASP | r2scan+rvv10 (spin) | 500 | Co2F12Mn2 | 11.283 | 52 | −134.75014 |  | 0.1306 |
| VASP | r2scan+rvv10 (spin) | 500 | Co2F12Mn2 | 11.283 | 15 | −134.72156 |  | 0.3004 |
| VASP | r2scan+rvv10 (spin) | 500 | Co2F12Mn2 | 11.283 | 52 | −134.72108 |  | 0.2615 |
| VASP | r2scan+rvv10 (spin) | 500 | Co1F6Mn1 | 12.875 | 23 | −66.75743 |  | 0.9738 |
| VASP | r2scan+rvv10 (spin) | 500 | Co1F6Mn1 | 12.875 | 23 | −66.83354 |  | 0.7562 |
| VASP | r2scan+rvv10 (spin) | 500 | Co2F12Mn2 | 12.875 | 36 | −133.55981 |  | 0.9381 |
| VASP | r2scan+rvv10 (spin) | 500 | Co1F6Mn1 | 12.875 | 24 | −66.75858 |  | 0.9743 |
| VASP | r2scan+rvv10 (spin) | 500 | Co1F6Mn1 | 11.281 | 51 | −67.28013 |  | 0.2717 |
| VASP | r2scan+rvv10 (spin) | 500 | Co1F6Mn1 | 11.283 | 19 | −66.90094 |  | 0.0146 |
| VASP | r2scan+rvv10 (spin) | 500 | Co1F6Mn1 | 11.281 | 51 | −67.28376 |  | 0.3619 |
| VASP | r2scan+rvv10 (spin) | 500 | Co1F6Mn1 | 11.281 | 51 | −67.37059 |  | 0.2479 |
| VASP | r2scan+rvv10 (spin) | 500 | Co1F6Mn1 | 11.281 | 51 | −67.37201 |  | 0.2110 |
| VASP | r2scan+rvv10 (spin) | 600 | Co1F6Mn1 | 11.036 | 14 | −67.44081 | −0.118 | 0.0252 |
| VASP | r2scan+rvv10 (spin) | 500 | Mn2F6 | 13.668 | 17 | −71.84267 |  | 0.0373 |
| VASP | r2scan+rvv10 (spin) | 600 | Mn2F6 | 12.468 | 24 | −71.87814 | 0.078 | 0.0159 |
| VASP | r2scan+rvv10 (spin) | 600 | Mn2F6 | 12.438 | 17 | −71.90157 | 0.036 | 0.0104 |
| VASP | r2scan+rvv10 (spin) | 600 | Mn2F6 | 12.438 | 68 | −71.89011 | 0.156 | 0.0786 |
| VASP | r2scan+rvv10 (spin) | 500 | Mn2F6 | 12.438 | 39 | −71.56630 |  | 1.0970 |
| VASP | r2scan+rvv10 (spin) | 500 | Mn2F6 | 12.438 | 39 | −71.88990 |  | 0.0442 |
| VASP | r2scan+rvv10 (spin) | 500 | Mn4F12 | 12.438 | 26 | −143.59040 |  | 0.4445 |
| VASP | r2scan+rvv10 (spin) | 500 | Mn2F6 | 12.438 | 44 | −71.88717 |  | 0.0787 |
| VASP | r2scan+rvv10 (spin) | 500 | Mn4F12 | 12.438 | 26 | −143.20035 |  | 0.9211 |
| VASP | r2scan+rvv10 (spin) | 500 | Mn4F12 | 12.438 | 25 | −143.50813 |  | 0.5038 |
| VASP | r2scan+rvv10 (spin) | 500 | Mn2F6 | 12.438 | 46 | −71.88680 |  | 0.0540 |
| VASP | r2scan+rvv10 (spin) | 500 | Mn4F12 | 12.438 | 25 | −143.50600 |  | 0.5406 |
| VASP | r2scan+rvv10 (spin) | 500 | Mn2F6 | 12.438 | 46 | −71.88729 |  | 0.0518 |
| VASP | r2scan+rvv10 (spin) | 600 | Mn2F6 | 11.717 | 17 | −71.80427 | −0.091 | 0.0144 |
| VASP | r2scan+rvv10 (spin) | 600 | Mn2F6 | 12.438 | 150 | −71.89260 | 0.149 | 0.0290 |
| VASP | r2scan+rvv10 (spin) | 500 | Li2Mn2F8 | 10.739 | 14 | −98.84358 |  | 0.0998 |
| VASP | r2scan+rvv10 (spin) | 600 | Li2Mn2F8 | 10.698 | 11 | −98.87430 | 0.021 | 0.0262 |
| VASP | r2scan+rvv10 (spin) | 500 | Li2Mn2F8 | 10.698 | 14 | −98.85373 |  | 0.0695 |
| VASP | r2scan+rvv10 (spin) | 500 | Li2Mn2F8 | 10.698 | 14 | −98.85377 |  | 0.0322 |
| VASP | r2scan+rvv10 (spin) | 500 | Li4Mn4F16 | 10.698 | 9 | −197.72350 |  | 0.0182 |
| VASP | r2scan+rvv10 (spin) | 500 | Li2Mn2F8 | 10.698 | 17 | −98.85616 |  | 0.0330 |
| VASP | r2scan+rvv10 (spin) | 600 | Li2Mn2F8 | 10.698 | 53 | −98.87423 | −0.362 | 0.0704 |
| VASP | r2scan+rvv10 (spin) | 500 | Li2Mn2F10 | 11.996 | 13 | −107.85146 |  | 0.1805 |
| VASP | r2scan+rvv10 (spin) | 600 | Li2Mn2F10 | 11.245 | 8 | −107.92146 | −0.039 | 0.0087 |
| VASP | r2scan+rvv10 | 500 | Li2Mn2F10 | 11.245 | 14 | −102.59607 |  | 0.3194 |
| VASP | r2scan+rvv10 (spin) | 500 | Li2Mn2F10 | 11.245 | 14 | −107.91007 |  | 0.0129 |
| VASP | r2scan+rvv10 (spin) | 500 | Li2Mn2F10 | 11.245 | 14 | −107.90912 |  | 0.0166 |
| VASP | r2scan+rvv10 (spin) | 500 | Li4Mn4F20 | 11.245 | 9 | −215.80790 |  | 0.0117 |
| VASP | r2scan+rvv10 (spin) | 500 | Li2Mn2F10 | 11.245 | 14 | −107.90070 |  | 0.0120 |
| VASP | r2scan+rvv10 (spin) | 600 | Li2Mn2F10 | 11.245 | 44 | −107.92434 | 0.018 | 0.0087 |
